# Ordering by a cluster expansion and Monte Carlo: Al2ZnW3O13

DFT here is VASP in r²SCAN+rVV10.

## The cells

The lattice of Al2ZnW3O13 (F1), in its primitive cell (Å, degrees and fractional coordinates), with the shared sites' fillings Al 0.667, Zn 0.333
P1; a 4.985, b 5.021, c 9.009, α 101.1, β 90.5, γ 99.4
W 0.959 0.233 0.683
W 0.189 0.092 0.357
W 0.429 0.579 0.936
Al/Zn 0.721 0.435 0.280
Al/Zn 0.003 0.034 0.013
Al/Zn 0.424 0.732 0.577
O 0.276 0.039 0.558
O 0.169 0.199 0.866
O 0.478 0.018 0.261
O 0.930 0.322 0.494
O 0.716 0.399 0.787
O 0.001 0.234 0.204
O 0.270 0.570 0.726
O 0.437 0.481 0.408
O 0.563 0.448 0.086
O 0.957 0.774 0.318
O 0.657 0.893 0.942
O 0.773 0.891 0.643
O 0.149 0.724 0.018

The last line of VASP's OSZICAR on the fine mesh, in eV for the primitive cell
F1-1, 19 atoms: 1 F= -.30377125E+03 E0= -.30377125E+03  d E =-.240677E-38
F1-2, 57 atoms: 1 F= -.91096019E+03 E0= -.91096019E+03  d E =-.375514E-13
O3, 38 atoms: 1 F= -.60723263E+03 E0= -.60723263E+03  d E =-.134534E-22
O4, 38 atoms: 1 F= -.60716442E+03 E0= -.60716442E+03  d E =-.534831E-63
O5, 38 atoms: 1 F= -.60713473E+03 E0= -.60713473E+03  d E =-.189021E-26
O6, 38 atoms: 1 F= -.60712591E+03 E0= -.60712591E+03  d E =-.148813E-64
O7, 38 atoms: 1 F= -.60705024E+03 E0= -.60705024E+03  d E =-.708209E-18
O8, 38 atoms: 1 F= -.60704082E+03 E0= -.60704082E+03  d E =-.274911E-14
F1-SQS, 57 atoms: 1 F= -.91052447E+03 E0= -.91052447E+03  d E =-.793411E-13
O10, 38 atoms: 1 F= -.60699203E+03 E0= -.60699203E+03  d E =-.431628E-36
O11, 38 atoms: 1 F= -.60694310E+03 E0= -.60694310E+03  d E =-.327033E-26
O12, 38 atoms: 1 F= -.60694236E+03 E0= -.60694236E+03  d E =-.863239E-17
O13, 19 atoms: 1 F= -.30342077E+03 E0= -.30342077E+03  d E =-.195086E-20
O14, 19 atoms: 1 F= -.30341224E+03 E0= -.30341224E+03  d E =-.838951E-63
O15, 38 atoms: 1 F= -.60674792E+03 E0= -.60674792E+03  d E =-.272819E-14

Orderings in DFT, in meV per atom from the lowest. Those without an earlier name are named O with their rank
| Ordering | Atoms | Space group | Volume (Å³/atom) | Gap in r²SCAN+rVV10 (eV) | DFT | Predicted with it left out |
| --- | --- | --- | --- | --- | --- | --- |
| F1-1 | 19 | P1 | 11.48 | 3.816 | 0.00 | 2.87 |
| F1-2 | 57 | P1 | 11.51 | 3.490 | 6.20 | 6.16 |
| O3 | 38 | P1 | 11.41 | 3.422 | 8.15 | 9.14 |
| O4 | 38 | P1 | 11.30 | 3.459 | 9.95 | 10.31 |
| O5 | 38 | P1 | 11.44 | 3.543 | 10.73 | 11.57 |
| O6 | 38 | P1 | 11.30 | 3.534 | 10.96 | 11.17 |
| O7 | 38 | P1 | 11.50 | 3.152 | 12.95 | 16.24 |
| O8 | 38 | P1 | 11.29 | 3.113 | 13.20 | 12.61 |
| F1-SQS | 57 | P1 | 11.29 | 3.288 | 13.85 | 13.62 |
| O10 | 38 | P1 | 11.33 | 3.328 | 14.49 | 12.08 |
| O11 | 38 | P1 | 11.43 | 2.929 | 15.77 | 14.98 |
| O12 | 38 | P1 | 11.46 | 3.099 | 15.79 | 15.37 |
| O13 | 19 | P1 | 11.23 | 3.124 | 18.45 | 17.74 |
| O14 | 19 | P1 | 11.60 | 3.068 | 18.90 | 23.68 |
| O15 | 38 | P1 | 11.42 | 3.183 | 20.91 | 18.06 |

## The lowest new orderings as DFT relaxed them

O3: a 5.018, b 8.978, c 9.915, α 90.7, β 98.8, γ 100.6
W 0.237 0.677 0.478
W 0.120 0.366 0.092
W 0.576 0.947 0.219
Al 0.415 0.294 0.365
Zn 0.037 0.022 0.001
Al 0.741 0.586 0.215
O 0.040 0.560 0.145
O 0.204 0.868 0.098
O 0.065 0.265 0.242
O 0.317 0.484 0.456
O 0.402 0.786 0.357
O 0.261 0.220 0.991
O 0.588 0.733 0.138
O 0.504 0.417 0.222
O 0.457 0.101 0.293
O 0.753 0.325 0.474
O 0.901 0.949 0.327
O 0.890 0.645 0.385
O 0.705 0.031 0.076
W 0.238 0.696 0.985
W 0.062 0.352 0.600
W 0.582 0.929 0.711
Al 0.483 0.263 0.863
Al 0.029 0.010 0.496
Zn 0.713 0.564 0.721
O 0.048 0.557 0.637
O 0.194 0.870 0.576
O 0.939 0.260 0.736
O 0.341 0.507 0.976
O 0.400 0.794 0.857
O 0.213 0.199 0.502
O 0.557 0.724 0.630
O 0.441 0.386 0.727
O 0.442 0.082 0.780
O 0.794 0.322 0.980
O 0.894 0.939 0.821
O 0.898 0.649 0.898
O 0.728 0.013 0.568
Energy 8.15 meV per atom.

O4: a 4.974, b 8.912, c 9.999, α 100.3, β 99.6, γ 91.5
W 0.045 0.318 0.379
W 0.799 0.645 0.457
W 0.575 0.058 0.213
Al 0.266 0.719 0.293
Al 0.000 0.991 0.491
Zn 0.577 0.427 0.132
O 0.716 0.441 0.481
O 0.842 0.132 0.408
O 0.504 0.740 0.490
O 0.070 0.518 0.343
O 0.296 0.218 0.303
O 0.996 0.805 0.390
O 0.748 0.269 0.220
O 0.556 0.603 0.266
O 0.419 0.907 0.279
O 0.036 0.677 0.121
O 0.366 0.059 0.053
O 0.206 0.350 0.051
O 0.858 0.971 0.152
W 0.040 0.315 0.877
W 0.819 0.642 0.954
W 0.565 0.058 0.714
Al 0.277 0.703 0.787
Zn 0.998 0.986 0.987
Al 0.567 0.418 0.630
O 0.723 0.437 0.962
O 0.814 0.136 0.894
O 0.511 0.732 0.974
O 0.084 0.512 0.836
O 0.286 0.206 0.798
O 0.003 0.786 0.877
O 0.730 0.274 0.704
O 0.558 0.587 0.747
O 0.429 0.898 0.770
O 0.039 0.680 0.618
O 0.338 0.056 0.552
O 0.224 0.359 0.556
O 0.846 0.980 0.636
Energy 9.95 meV per atom.

O5: a 4.980, b 9.017, c 9.994, α 90.3, β 99.1, γ 100.9
W 0.231 0.689 0.486
W 0.071 0.352 0.096
W 0.579 0.930 0.215
Zn 0.468 0.278 0.359
Al 0.028 0.008 0.997
Al 0.726 0.576 0.214
O 0.016 0.557 0.133
O 0.195 0.866 0.075
O 0.973 0.265 0.238
O 0.344 0.506 0.478
O 0.396 0.791 0.359
O 0.218 0.198 0.004
O 0.560 0.716 0.134
O 0.463 0.416 0.210
O 0.435 0.078 0.271
O 0.798 0.325 0.492
O 0.894 0.936 0.325
O 0.892 0.635 0.381
O 0.732 0.009 0.071
W 0.232 0.679 0.976
W 0.122 0.360 0.597
W 0.572 0.946 0.717
Al 0.416 0.289 0.863
Zn 0.034 0.019 0.503
Al 0.744 0.586 0.710
O 0.044 0.566 0.641
O 0.198 0.862 0.596
O 0.062 0.269 0.752
O 0.308 0.487 0.957
O 0.406 0.785 0.857
O 0.260 0.215 0.510
O 0.588 0.733 0.635
O 0.512 0.419 0.728
O 0.452 0.097 0.793
O 0.752 0.319 0.977
O 0.899 0.950 0.829
O 0.887 0.648 0.881
O 0.702 0.030 0.577
Energy 10.73 meV per atom.

O6: a 6.433, b 7.612, c 8.931, α 84.1, β 80.9, γ 89.8
W 0.898 0.858 0.682
W 0.357 0.553 0.356
W 0.001 0.429 0.945
Al 0.922 0.651 0.289
Al 0.495 0.490 0.012
Zn 0.919 0.345 0.579
O 0.336 0.624 0.559
O 0.324 0.486 0.876
O 0.247 0.734 0.260
O 0.876 0.797 0.485
O 0.944 0.658 0.790
O 0.391 0.388 0.196
O 0.089 0.350 0.736
O 0.047 0.481 0.399
O 0.990 0.568 0.097
O 0.639 0.594 0.322
O 0.725 0.381 0.949
O 0.656 0.455 0.652
O 0.069 0.223 0.031
W 0.401 0.358 0.684
W 0.863 0.048 0.357
W 0.496 0.928 0.939
Al 0.429 0.153 0.287
Zn 0.981 0.986 0.013
Al 0.413 0.846 0.578
O 0.829 0.103 0.561
O 0.807 0.989 0.857
O 0.728 0.222 0.267
O 0.379 0.305 0.487
O 0.448 0.154 0.787
O 0.877 0.879 0.213
O 0.574 0.839 0.721
O 0.524 0.974 0.412
O 0.483 0.056 0.097
O 0.139 0.104 0.321
O 0.232 0.873 0.934
O 0.166 0.940 0.640
O 0.569 0.712 0.018
Energy 10.96 meV per atom.

O7: a 4.994, b 9.443, c 9.998, α 70.1, β 80.6, γ 84.8
W 0.038 0.689 0.270
W 0.820 0.357 0.365
W 0.561 0.944 0.317
Zn 0.290 0.282 0.577
Zn 0.988 0.012 0.510
Al 0.582 0.585 0.572
O 0.730 0.565 0.233
O 0.828 0.872 0.158
O 0.530 0.269 0.365
O 0.075 0.507 0.407
O 0.282 0.796 0.300
O 0.989 0.214 0.508
O 0.729 0.731 0.420
O 0.581 0.423 0.529
O 0.456 0.076 0.681
O 0.016 0.308 0.736
O 0.357 0.942 0.479
O 0.240 0.639 0.627
O 0.846 0.014 0.862
W 0.039 0.681 0.777
W 0.800 0.357 0.871
W 0.568 0.930 0.826
Al 0.276 0.280 0.074
Al 0.995 0.015 0.011
Al 0.572 0.578 0.083
O 0.724 0.557 0.735
O 0.824 0.853 0.676
O 0.494 0.263 0.895
O 0.058 0.488 0.915
O 0.283 0.782 0.813
O 0.988 0.200 0.019
O 0.730 0.719 0.930
O 0.548 0.414 0.042
O 0.420 0.097 0.179
O 0.052 0.328 0.216
O 0.329 0.949 0.976
O 0.237 0.648 0.118
O 0.853 0.024 0.337
Energy 12.95 meV per atom.

O8: a 4.986, b 8.932, c 9.953, α 91.3, β 99.8, γ 100.3
W 0.240 0.682 0.478
W 0.103 0.359 0.097
W 0.566 0.942 0.212
Al 0.404 0.281 0.362
Zn 0.028 0.019 0.007
Zn 0.741 0.576 0.209
O 0.079 0.564 0.136
O 0.191 0.859 0.093
O 0.030 0.264 0.245
O 0.307 0.480 0.465
O 0.401 0.778 0.354
O 0.249 0.215 0.999
O 0.587 0.738 0.123
O 0.484 0.399 0.224
O 0.436 0.090 0.292
O 0.747 0.314 0.484
O 0.891 0.945 0.328
O 0.891 0.648 0.398
O 0.695 0.034 0.076
W 0.247 0.686 0.980
W 0.078 0.356 0.594
W 0.579 0.941 0.720
Al 0.433 0.294 0.864
Al 0.017 0.007 0.497
Al 0.734 0.579 0.718
O 0.032 0.557 0.643
O 0.203 0.873 0.579
O 0.045 0.263 0.746
O 0.335 0.493 0.959
O 0.393 0.798 0.854
O 0.215 0.195 0.500
O 0.569 0.720 0.637
O 0.493 0.412 0.720
O 0.468 0.104 0.784
O 0.775 0.328 0.978
O 0.900 0.940 0.824
O 0.893 0.643 0.886
O 0.728 0.013 0.574
Energy 13.20 meV per atom.

O10: a 4.974, b 8.940, c 10.004, α 100.5, β 99.8, γ 91.1
W 0.043 0.319 0.379
W 0.814 0.642 0.454
W 0.567 0.057 0.213
Al 0.276 0.712 0.289
Al 0.995 0.990 0.485
Al 0.570 0.420 0.132
O 0.720 0.440 0.463
O 0.835 0.134 0.404
O 0.506 0.732 0.475
O 0.082 0.519 0.339
O 0.293 0.214 0.301
O 0.999 0.803 0.386
O 0.734 0.276 0.211
O 0.559 0.591 0.249
O 0.422 0.903 0.276
O 0.043 0.680 0.120
O 0.366 0.058 0.050
O 0.231 0.354 0.056
O 0.861 0.978 0.157
W 0.038 0.311 0.881
W 0.810 0.643 0.956
W 0.569 0.061 0.711
Al 0.279 0.719 0.790
Zn 0.997 0.983 0.991
Zn 0.577 0.426 0.632
O 0.721 0.439 0.984
O 0.817 0.133 0.900
O 0.517 0.743 0.987
O 0.062 0.504 0.840
O 0.286 0.208 0.801
O 0.004 0.785 0.880
O 0.738 0.265 0.713
O 0.554 0.598 0.765
O 0.431 0.904 0.772
O 0.039 0.679 0.619
O 0.331 0.056 0.553
O 0.202 0.355 0.553
O 0.840 0.976 0.629
Energy 14.49 meV per atom.

O11: a 5.014, b 8.949, c 9.981, α 90.7, β 98.5, γ 100.9
W 0.236 0.677 0.473
W 0.116 0.358 0.099
W 0.579 0.944 0.223
Al 0.421 0.299 0.369
Al 0.026 0.011 0.001
Al 0.745 0.585 0.212
O 0.050 0.564 0.144
O 0.210 0.877 0.081
O 0.065 0.269 0.254
O 0.320 0.489 0.447
O 0.398 0.793 0.350
O 0.231 0.195 0.007
O 0.584 0.730 0.136
O 0.510 0.416 0.222
O 0.460 0.100 0.289
O 0.757 0.327 0.474
O 0.899 0.952 0.334
O 0.890 0.649 0.380
O 0.740 0.021 0.081
W 0.240 0.684 0.982
W 0.066 0.355 0.603
W 0.576 0.928 0.713
Zn 0.471 0.273 0.863
Al 0.035 0.013 0.502
Zn 0.721 0.571 0.713
O 0.050 0.565 0.627
O 0.200 0.870 0.574
O 0.930 0.274 0.740
O 0.333 0.494 0.973
O 0.403 0.779 0.852
O 0.218 0.201 0.505
O 0.562 0.728 0.621
O 0.433 0.401 0.711
O 0.413 0.069 0.772
O 0.789 0.319 0.001
O 0.887 0.946 0.835
O 0.900 0.643 0.895
O 0.744 0.019 0.579
Energy 15.77 meV per atom.

O12: a 4.978, b 9.400, c 10.086, α 69.3, β 80.9, γ 84.5
W 0.048 0.679 0.282
W 0.796 0.361 0.374
W 0.567 0.935 0.324
Al 0.270 0.292 0.570
Al 0.996 0.018 0.507
Al 0.571 0.583 0.581
O 0.721 0.565 0.256
O 0.848 0.869 0.171
O 0.489 0.269 0.397
O 0.078 0.484 0.423
O 0.299 0.783 0.311
O 0.989 0.201 0.520
O 0.738 0.725 0.430
O 0.555 0.416 0.545
O 0.428 0.098 0.678
O 0.052 0.326 0.718
O 0.332 0.953 0.472
O 0.235 0.652 0.617
O 0.838 0.015 0.860
W 0.041 0.684 0.774
W 0.804 0.352 0.863
W 0.560 0.939 0.814
Zn 0.261 0.284 0.078
Al 0.995 0.005 0.008
Zn 0.591 0.574 0.077
O 0.732 0.564 0.733
O 0.833 0.880 0.658
O 0.526 0.265 0.850
O 0.086 0.498 0.906
O 0.292 0.794 0.798
O 0.988 0.192 0.006
O 0.743 0.733 0.910
O 0.586 0.403 0.023
O 0.444 0.077 0.178
O 0.005 0.318 0.234
O 0.331 0.940 0.972
O 0.216 0.640 0.131
O 0.844 0.023 0.359
Energy 15.79 meV per atom.

O13: a 4.964, b 5.002, c 8.874, α 100.3, β 91.6, γ 99.5
W 0.950 0.249 0.677
W 0.200 0.090 0.355
W 0.429 0.574 0.939
Al 0.734 0.420 0.288
Al 0.998 0.023 0.009
Zn 0.426 0.737 0.573
O 0.279 0.078 0.562
O 0.158 0.204 0.875
O 0.496 0.023 0.263
O 0.909 0.322 0.479
O 0.696 0.397 0.786
O 0.998 0.223 0.194
O 0.250 0.575 0.733
O 0.434 0.478 0.392
O 0.573 0.448 0.094
O 0.965 0.762 0.320
O 0.661 0.893 0.943
O 0.799 0.896 0.648
O 0.155 0.736 0.023
Energy 18.45 meV per atom.

O14: a 5.018, b 5.005, c 9.076, α 101.5, β 90.3, γ 99.2
W 0.955 0.230 0.678
W 0.197 0.100 0.352
W 0.441 0.580 0.931
Zn 0.721 0.440 0.282
Al 0.012 0.034 0.009
Al 0.412 0.740 0.582
O 0.264 0.035 0.564
O 0.159 0.203 0.867
O 0.492 0.008 0.271
O 0.922 0.319 0.496
O 0.710 0.402 0.784
O 0.030 0.228 0.193
O 0.263 0.575 0.724
O 0.416 0.486 0.421
O 0.554 0.436 0.076
O 0.970 0.784 0.321
O 0.677 0.897 0.947
O 0.751 0.890 0.642
O 0.165 0.743 0.013
Energy 18.90 meV per atom.

O15: a 6.466, b 7.644, c 8.952, α 83.4, β 81.0, γ 89.7
W 0.901 0.861 0.684
W 0.346 0.550 0.360
W 0.995 0.432 0.933
Zn 0.915 0.646 0.288
Al 0.480 0.486 0.013
Al 0.919 0.338 0.582
O 0.333 0.598 0.567
O 0.322 0.476 0.868
O 0.244 0.738 0.272
O 0.874 0.812 0.492
O 0.950 0.652 0.783
O 0.380 0.386 0.198
O 0.081 0.337 0.724
O 0.044 0.460 0.418
O 0.008 0.562 0.080
O 0.619 0.594 0.323
O 0.718 0.389 0.948
O 0.674 0.434 0.642
O 0.057 0.215 0.016
W 0.406 0.354 0.678
W 0.859 0.056 0.353
W 0.495 0.928 0.942
Al 0.424 0.155 0.286
Al 0.989 0.995 0.010
Zn 0.422 0.844 0.575
O 0.838 0.121 0.562
O 0.818 0.981 0.878
O 0.744 0.241 0.265
O 0.387 0.288 0.489
O 0.448 0.154 0.792
O 0.884 0.905 0.194
O 0.586 0.849 0.737
O 0.547 0.984 0.398
O 0.491 0.061 0.096
O 0.139 0.102 0.321
O 0.220 0.889 0.948
O 0.158 0.951 0.653
O 0.546 0.708 0.024
Energy 20.91 meV per atom.

## Every temperature

Canonical Monte Carlo (mchammer), cooling 16 boxes of 12×12×6 cells with 2592 shared sites, for about 40 kept sweeps at each temperature. Energies are from the lowest ordering in DFT, and ± is the standard error over the boxes. Vibrations are left out. The random limit has 15.84 meV per atom (± 2.41 over refits, in its height over the lowest ordering's fitted energy), and an entropy of 0.1005 k per atom, from which the rest is integrated. Its error grows on cooling, and can take it below zero
| T (K) | Energy (meV/atom) | Heat capacity (k per shared site) | Entropy (k/atom) | Free energy (meV/atom) |
| --- | --- | --- | --- | --- |
| 40000 | 15.55 ± 0.01 | 0.001 ± 0.000 | 0.1005 | −330.73 |
| 16000 | 15.11 ± 0.02 | 0.003 ± 0.000 | 0.1002 | −123.09 |
| 9000 | 14.47 ± 0.02 | 0.012 ± 0.001 | 0.0996 | −62.77 |
| 6000 | 13.68 ± 0.01 | 0.028 ± 0.002 | 0.0983 | −37.16 |
| 4000 | 12.40 ± 0.01 | 0.071 ± 0.004 | 0.0952 | −20.42 |
| 3000 | 10.96 ± 0.02 | 0.132 ± 0.009 | 0.0903 | −12.40 |
| 2400 | 9.47 ± 0.01 | 0.219 ± 0.015 | 0.0839 | −7.88 |
| 2000 | 7.93 ± 0.02 | 0.318 ± 0.020 | 0.0757 | −5.11 |
| 1770 | 6.77 ± 0.02 | 0.354 ± 0.018 | 0.0685 | −3.68 |
| 1700 | 6.37 ± 0.02 | 0.410 ± 0.017 | 0.0658 | −3.28 |
| 1634 | 5.99 ± 0.01 | 0.435 ± 0.023 | 0.0632 | −2.91 |
| 1566 | 5.52 ± 0.01 | 0.476 ± 0.025 | 0.0598 | −2.55 |
| 1498 | 5.08 ± 0.01 | 0.514 ± 0.025 | 0.0564 | −2.21 |
| 1450 | 4.73 ± 0.01 | 0.449 ± 0.017 | 0.0537 | −1.98 |
| 1361 | 4.08 ± 0.01 | 0.456 ± 0.026 | 0.0483 | −1.59 |
| 1293 | 3.63 ± 0.01 | 0.525 ± 0.025 | 0.0444 | −1.32 |
| 1225 | 3.10 ± 0.02 | 0.462 ± 0.022 | 0.0395 | −1.07 |
| 1200 | 2.95 ± 0.01 | 0.524 ± 0.032 | 0.0380 | −0.99 |
| 1157 | 2.65 ± 0.01 | 0.440 ± 0.032 | 0.0351 | −0.85 |
| 1089 | 2.21 ± 0.02 | 0.493 ± 0.030 | 0.0305 | −0.66 |
| 1050 | 1.90 ± 0.02 | 0.380 ± 0.032 | 0.0271 | −0.56 |
| 900 | 1.05 ± 0.02 | 0.268 ± 0.042 | 0.0170 | −0.27 |
| 780 | 0.61 ± 0.02 | 0.105 ± 0.018 | 0.0109 | −0.12 |
| 680 | 0.39 ± 0.02 | 0.068 ± 0.013 | 0.0074 | −0.04 |
| 600 | 0.23 ± 0.01 | 0.039 ± 0.007 | 0.0044 | 0.00 |
| 520 | 0.14 ± 0.01 | 0.033 ± 0.006 | 0.0027 | 0.02 |
| 450 | 0.09 ± 0.01 | 0.006 ± 0.002 | 0.0013 | 0.04 |
| 390 | 0.07 ± 0.01 | 0.011 ± 0.005 | 0.0007 | 0.04 |
| 340 | 0.05 ± 0.01 | 0.005 ± 0.003 | 0.0003 | 0.04 |
| 300 | 0.04 ± 0.01 | 0.012 ± 0.008 | −0.0001 | 0.04 |
| 260 | 0.03 ± 0.01 | 0.004 ± 0.002 | −0.0004 | 0.04 |
| 225 | 0.03 ± 0.01 | 0.003 ± 0.002 | −0.0007 | 0.04 |
| 195 | 0.02 ± 0.00 | 0.014 ± 0.009 | −0.0010 | 0.04 |
| 170 | 0.02 ± 0.00 | 0.000 ± 0.000 | −0.0013 | 0.04 |
| 145 | 0.02 ± 0.00 | 0.000 ± 0.000 | −0.0013 | 0.03 |
| 125 | 0.02 ± 0.00 | 0.000 ± 0.000 | −0.0015 | 0.03 |
| 105 | 0.01 ± 0.00 | 0.016 ± 0.016 | −0.0016 | 0.03 |
| 90 | 0.01 ± 0.00 | 0.021 ± 0.021 | −0.0018 | 0.03 |
| 75 | 0.01 ± 0.00 | 0.000 ± 0.000 | −0.0020 | 0.02 |
| 62 | 0.01 ± 0.00 | 0.000 ± 0.000 | −0.0020 | 0.02 |
| 50 | 0.01 ± 0.00 | 0.000 ± 0.000 | −0.0020 | 0.02 |
| 40 | 0.01 ± 0.00 | 0.000 ± 0.000 | −0.0020 | 0.02 |

Order of Al/Zn in those boxes. α is the Warren–Cowley parameter of a shell, with its number of neighbours: negative where unlike neighbours are commoner than by chance. The strongest wave's share of the occupations' variance, and the correlation beyond a quarter of the box along each axis (a root mean square), are near 0 without long-range order. Both leave out the order that comes from each element's preference for kinds of site, which the next table has, so they are also 0 in a crystal that is fully ordered in that way
| T (K) | α at 3.29 Å (0.667) | α at 3.31 Å (0.667) | α at 4.27 Å (1.33) | α at 4.28 Å (0.667) | α at 4.59 Å (0.667) | Strongest wave | Far along a | Far along b | Far along c |
| --- | --- | --- | --- | --- | --- | --- | --- | --- | --- |
| 40000 | 0.002 | −0.018 | −0.001 | −0.005 | −0.002 | 0.008 | 0.02 | 0.02 | 0.02 |
| 16000 | 0.032 | −0.039 | 0.001 | −0.027 | −0.018 | 0.008 | 0.02 | 0.02 | 0.02 |
| 9000 | 0.055 | −0.085 | 0.000 | −0.057 | −0.041 | 0.008 | 0.02 | 0.02 | 0.02 |
| 6000 | 0.093 | −0.130 | −0.004 | −0.089 | −0.076 | 0.008 | 0.02 | 0.02 | 0.02 |
| 4000 | 0.153 | −0.216 | −0.007 | −0.167 | −0.121 | 0.008 | 0.02 | 0.02 | 0.02 |
| 3000 | 0.238 | −0.323 | −0.011 | −0.249 | −0.201 | 0.008 | 0.02 | 0.02 | 0.02 |
| 2400 | 0.327 | −0.434 | −0.022 | −0.359 | −0.308 | 0.008 | 0.02 | 0.02 | 0.02 |
| 2000 | 0.426 | −0.560 | −0.034 | −0.477 | −0.422 | 0.007 | 0.02 | 0.01 | 0.02 |
| 1770 | 0.504 | −0.655 | −0.044 | −0.585 | −0.523 | 0.006 | 0.01 | 0.01 | 0.02 |
| 1700 | 0.533 | −0.690 | −0.049 | −0.623 | −0.559 | 0.006 | 0.01 | 0.01 | 0.01 |
| 1634 | 0.559 | −0.721 | −0.053 | −0.656 | −0.593 | 0.005 | 0.01 | 0.01 | 0.01 |
| 1566 | 0.590 | −0.760 | −0.059 | −0.700 | −0.637 | 0.005 | 0.01 | 0.01 | 0.01 |
| 1498 | 0.623 | −0.799 | −0.064 | −0.743 | −0.681 | 0.005 | 0.01 | 0.01 | 0.01 |
| 1450 | 0.649 | −0.830 | −0.068 | −0.778 | −0.717 | 0.004 | 0.01 | 0.01 | 0.01 |
| 1361 | 0.696 | −0.887 | −0.076 | −0.844 | −0.782 | 0.004 | 0.01 | 0.01 | 0.01 |
| 1293 | 0.728 | −0.926 | −0.082 | −0.888 | −0.829 | 0.003 | 0.01 | 0.01 | 0.01 |
| 1225 | 0.767 | −0.975 | −0.089 | −0.942 | −0.887 | 0.003 | 0.01 | 0.01 | 0.01 |
| 1200 | 0.779 | −0.988 | −0.090 | −0.957 | −0.901 | 0.003 | 0.01 | 0.01 | 0.01 |
| 1157 | 0.800 | −1.013 | −0.094 | −0.986 | −0.933 | 0.002 | 0.01 | 0.01 | 0.01 |
| 1089 | 0.836 | −1.055 | −0.100 | −1.033 | −0.985 | 0.002 | 0.00 | 0.00 | 0.01 |
| 1050 | 0.858 | −1.081 | −0.104 | −1.066 | −1.020 | 0.002 | 0.00 | 0.00 | 0.00 |
| 900 | 0.922 | −1.158 | −0.115 | −1.151 | −1.118 | 0.001 | 0.00 | 0.00 | 0.00 |
| 780 | 0.954 | −1.196 | −0.120 | −1.193 | −1.171 | 0.001 | 0.00 | 0.00 | 0.00 |
| 680 | 0.970 | −1.216 | −0.122 | −1.214 | −1.198 | 0.000 | 0.00 | 0.00 | 0.00 |
| 600 | 0.983 | −1.231 | −0.123 | −1.229 | −1.220 | 0.000 | 0.00 | 0.00 | 0.00 |
| 520 | 0.989 | −1.238 | −0.124 | −1.238 | −1.230 | 0.000 | 0.00 | 0.00 | 0.00 |
| 450 | 0.993 | −1.243 | −0.125 | −1.242 | −1.238 | 0.000 | 0.00 | 0.00 | 0.00 |
| 390 | 0.995 | −1.245 | −0.125 | −1.244 | −1.241 | 0.000 | 0.00 | 0.00 | 0.00 |
| 340 | 0.996 | −1.246 | −0.125 | −1.246 | −1.243 | 0.000 | 0.00 | 0.00 | 0.00 |
| 300 | 0.997 | −1.247 | −0.125 | −1.246 | −1.244 | 0.000 | 0.00 | 0.00 | 0.00 |
| 260 | 0.997 | −1.247 | −0.125 | −1.247 | −1.245 | 0.000 | 0.00 | 0.00 | 0.00 |
| 225 | 0.998 | −1.248 | −0.125 | −1.248 | −1.246 | 0.000 | 0.00 | 0.00 | 0.00 |
| 195 | 0.998 | −1.248 | −0.125 | −1.248 | −1.247 | 0.000 | 0.00 | 0.00 | 0.00 |
| 170 | 0.999 | −1.249 | −0.125 | −1.248 | −1.248 | 0.000 | 0.00 | 0.00 | 0.00 |
| 145 | 0.999 | −1.249 | −0.125 | −1.248 | −1.248 | 0.000 | 0.00 | 0.00 | 0.00 |
| 125 | 0.999 | −1.249 | −0.125 | −1.248 | −1.248 | 0.000 | 0.00 | 0.00 | 0.00 |
| 105 | 0.999 | −1.249 | −0.125 | −1.248 | −1.248 | 0.000 | 0.00 | 0.00 | 0.00 |
| 90 | 0.999 | −1.250 | −0.125 | −1.248 | −1.249 | 0.000 | 0.00 | 0.00 | 0.00 |
| 75 | 0.999 | −1.250 | −0.125 | −1.248 | −1.249 | 0.000 | 0.00 | 0.00 | 0.00 |
| 62 | 0.999 | −1.250 | −0.125 | −1.248 | −1.249 | 0.000 | 0.00 | 0.00 | 0.00 |
| 50 | 0.999 | −1.250 | −0.125 | −1.248 | −1.249 | 0.000 | 0.00 | 0.00 | 0.00 |
| 40 | 0.999 | −1.250 | −0.125 | −1.248 | −1.249 | 0.000 | 0.00 | 0.00 | 0.00 |

The three sizes side by side, as 6×6×2 / 6×6×6 / 12×12×6 cells, with about 2667 / 380 / 40 kept sweeps at each temperature. A larger box whose energy stays above a smaller one's may have fallen out of equilibrium, and its entropy is then too high
| T (K) | Energy (meV/atom) | Heat capacity (k per shared site) | Strongest wave of Al/Zn |
| --- | --- | --- | --- |
| 40000 | 15.49 / 15.53 / 15.55 | 0.00 / 0.00 / 0.00 | 0.07 / 0.03 / 0.01 |
| 16000 | 15.06 / 15.08 / 15.11 | 0.00 / 0.00 / 0.00 | 0.07 / 0.03 / 0.01 |
| 9000 | 14.42 / 14.49 / 14.47 | 0.01 / 0.01 / 0.01 | 0.07 / 0.03 / 0.01 |
| 6000 | 13.64 / 13.67 / 13.68 | 0.03 / 0.03 / 0.03 | 0.07 / 0.03 / 0.01 |
| 4000 | 12.33 / 12.39 / 12.40 | 0.08 / 0.08 / 0.07 | 0.07 / 0.03 / 0.01 |
| 3000 | 10.93 / 10.96 / 10.96 | 0.14 / 0.14 / 0.13 | 0.07 / 0.03 / 0.01 |
| 2400 | 9.44 / 9.47 / 9.47 | 0.23 / 0.24 / 0.22 | 0.06 / 0.03 / 0.01 |
| 2000 | 7.83 / 7.91 / 7.93 | 0.34 / 0.32 / 0.32 | 0.05 / 0.02 / 0.01 |
| 1770 | 6.69 / 6.73 / 6.77 | 0.42 / 0.41 / 0.35 | 0.05 / 0.02 / 0.01 |
| 1700 | 6.30 / 6.34 / 6.37 | 0.44 / 0.44 / 0.41 | 0.05 / 0.02 / 0.01 |
| 1634 | 5.92 / 5.95 / 5.99 | 0.46 / 0.47 / 0.44 | 0.04 / 0.02 / 0.01 |
| 1566 | 5.44 / 5.50 / 5.52 | 0.48 / 0.50 / 0.48 | 0.04 / 0.02 / 0.00 |
| 1498 | 4.99 / 5.05 / 5.08 | 0.51 / 0.52 / 0.51 | 0.04 / 0.01 / 0.00 |
| 1450 | 4.65 / 4.70 / 4.73 | 0.53 / 0.52 / 0.45 | 0.03 / 0.01 / 0.00 |
| 1361 | 4.04 / 4.07 / 4.08 | 0.52 / 0.54 / 0.46 | 0.03 / 0.01 / 0.00 |
| 1293 | 3.51 / 3.58 / 3.63 | 0.54 / 0.54 / 0.53 | 0.03 / 0.01 / 0.00 |
| 1225 | 3.05 / 3.08 / 3.10 | 0.53 / 0.52 / 0.46 | 0.02 / 0.01 / 0.00 |
| 1200 | 2.88 / 2.92 / 2.95 | 0.51 / 0.52 / 0.52 | 0.02 / 0.01 / 0.00 |
| 1157 | 2.57 / 2.60 / 2.65 | 0.52 / 0.49 / 0.44 | 0.02 / 0.01 / 0.00 |
| 1089 | 2.09 / 2.13 / 2.21 | 0.50 / 0.48 / 0.49 | 0.01 / 0.01 / 0.00 |
| 1050 | 1.83 / 1.89 / 1.90 | 0.46 / 0.48 / 0.38 | 0.01 / 0.01 / 0.00 |
| 900 | 1.01 / 1.04 / 1.05 | 0.39 / 0.33 / 0.27 | 0.01 / 0.00 / 0.00 |
| 780 | 0.47 / 0.53 / 0.61 | 0.27 / 0.24 / 0.10 | 0.00 / 0.00 / 0.00 |
| 680 | 0.18 / 0.26 / 0.39 | 0.16 / 0.15 / 0.07 | 0.00 / 0.00 / 0.00 |
| 600 | 0.04 / 0.09 / 0.23 | 0.06 / 0.06 / 0.04 | 0.00 / 0.00 / 0.00 |
| 520 | 0.01 / 0.01 / 0.14 | 0.02 / 0.02 / 0.03 | 0.00 / 0.00 / 0.00 |
| 450 | 0.00 / 0.02 / 0.09 | 0.00 / 0.01 / 0.01 | 0.00 / 0.00 / 0.00 |
| 390 | 0.00 / 0.00 / 0.07 | 0.00 / 0.00 / 0.01 | 0.00 / 0.00 / 0.00 |
| 340 | 0.00 / 0.00 / 0.05 | 0.00 / 0.00 / 0.00 | 0.00 / 0.00 / 0.00 |
| 300 | 0.00 / 0.00 / 0.04 | 0.00 / 0.00 / 0.01 | 0.00 / 0.00 / 0.00 |
| 260 | 0.00 / 0.00 / 0.03 | 0.00 / 0.00 / 0.00 | 0.00 / 0.00 / 0.00 |
| 225 | 0.00 / 0.00 / 0.03 | 0.00 / 0.00 / 0.00 | 0.00 / 0.00 / 0.00 |
| 195 | 0.00 / 0.00 / 0.02 | 0.00 / 0.00 / 0.01 | 0.00 / 0.00 / 0.00 |
| 170 | 0.00 / 0.00 / 0.02 | 0.00 / 0.00 / 0.00 | 0.00 / 0.00 / 0.00 |
| 145 | 0.00 / 0.00 / 0.02 | 0.00 / 0.00 / 0.00 | 0.00 / 0.00 / 0.00 |
| 125 | 0.00 / 0.00 / 0.02 | 0.00 / 0.00 / 0.00 | 0.00 / 0.00 / 0.00 |
| 105 | 0.00 / 0.00 / 0.01 | 0.00 / 0.00 / 0.02 | 0.00 / 0.00 / 0.00 |
| 90 | 0.00 / 0.00 / 0.01 | 0.00 / 0.00 / 0.02 | 0.00 / 0.00 / 0.00 |
| 75 | 0.00 / 0.00 / 0.01 | 0.00 / 0.00 / 0.00 | 0.00 / 0.00 / 0.00 |
| 62 | 0.00 / 0.00 / 0.01 | 0.00 / 0.00 / 0.00 | 0.00 / 0.00 / 0.00 |
| 50 | 0.00 / 0.00 / 0.01 | 0.00 / 0.00 / 0.00 | 0.00 / 0.00 / 0.00 |
| 40 | 0.00 / 0.00 / 0.01 | 0.00 / 0.00 / 0.00 | 0.00 / 0.00 / 0.00 |
